# Inelastic neutron scattering: CeV3SbF20, polymorph S155

The nominal charges in CeV3SbF20 are Ce +3, V +4, Sb +5 and F -1.

Inelastic neutron scattering of polymorph S155: peaks of a powder's coherent one-phonon spectrum at 20 K, from the learned potential's phonons, averaged over Q from 2 to 10 1/Å
A peak is a bin, 1.30 meV wide, that stands over three combined standard errors above the dip between it and any higher one. The search starts after the first bin that lies wholly above 0.1 THz, and at most the ten highest are listed.
| Energy (meV) | THz | S (fm² per meV and atom) | Standard error of S over ten batches of directions |
| --- | --- | --- | --- |
| 3.3 | 0.79 | 0.1903 | ±0.0039 |
| 5.9 | 1.42 | 0.2056 | ±0.0023 |
| 16.3 | 3.94 | 0.1229 | ±0.0013 |
| 20.2 | 4.89 | 0.0950 | ±0.0009 |
| 30.7 | 7.41 | 0.0590 | ±0.0004 |
| 37.2 | 8.99 | 0.0653 | ±0.0005 |
| 43.7 | 10.57 | 0.0215 | ±0.0003 |
| 46.3 | 11.20 | 0.0256 | ±0.0002 |
| 63.3 | 15.30 | 0.0184 | ±0.0002 |
| 78.9 | 19.08 | 0.0196 | ±0.0003 |

Limits and warnings
The bars cover the sampling alone. Incoherent scattering, absorption, scattering by several phonons and the modes' widths are left out, as is which Q and E an instrument can reach.
For these phonons DFT's structure of S155 was relaxed afresh in the learned potential, which changed it by 2.0% in volume and up to 0.36 Å in an atom's place. The phonons are those of the result, which can differ from the search's structure too.
With the force constants interpolated between the supercell's own wave vectors, S155 has imaginary modes down to 0.03i THz, which are left out of any sum that meets them. They may be artefacts of that interpolation.
In S155 50% of the rms force at 600 K isn't harmonic, so its values at that temperature and above are rough.
For F in S155 40% of the rms force isn't harmonic at 300 K, so that element's motion is rough from there.
No separate long-range electric term is added to the phonons, so the splitting of longitudinal from transverse optical modes is missing at Γ and rough near it.
The potential has no spins, and magnetic scattering is left out.

Wall time and hardware
The phonons, the pair distributions and the neutron spectra together, in the learned potential, for S155 (50 atoms in the cell): 32 s on one H100 and 20 CPU cores, both shared with up to five other calculations.
